# Phonons of LiHO in DFT: LiAgH2O2

Calculated with VASP (r²SCAN+rVV10) and phonopy.

## The displacements

| Run | Atom | Displacement (Å) | Energy above the undisplaced cell (meV) | Restoring force over displacement (eV/Å²) | Electronic steps |
| --- | --- | --- | --- | --- | --- |
| 1 | H 1 | 0.0121 0.0121 0.0103 | 6.48 | 17.791 | 8 |
| 2 | H 1 | 0.0121 −0.0121 −0.0103 | 6.61 | 18.923 | 8 |
| 3 | Li 33 | 0.0121 0.0121 0.0103 | 4.02 | 5.440 | 7 |
| 4 | Li 41 | 0.0000 0.0153 0.0129 | 3.90 | 5.461 | 8 |
| 5 | O 65 | 0.0121 0.0121 0.0103 | 7.18 | 22.074 | 7 |
| 6 | O 65 | 0.0121 −0.0121 −0.0103 | 7.61 | 24.184 | 8 |
| 7 | H 1 | −0.0121 −0.0121 −0.0103 | 6.20 | 17.455 | 8 |
| 8 | H 1 | −0.0121 0.0121 0.0103 | 6.70 | 19.451 | 8 |
| 9 | Li 33 | −0.0121 −0.0121 −0.0103 | 4.02 | 5.743 | 8 |
| 10 | Li 41 | 0.0000 −0.0153 −0.0129 | 3.80 | 4.903 | 8 |
| 11 | O 65 | −0.0121 −0.0121 −0.0103 | 7.29 | 22.244 | 8 |
| 12 | O 65 | −0.0121 0.0121 0.0103 | 7.59 | 23.747 | 8 |

## The run that the report quotes

```
DAV:   2    -0.583672449847E+03    0.12312E-01   -0.28112E-01   680   0.198E+00    0.352E+00
DAV:   3    -0.583678655023E+03   -0.62052E-02   -0.81270E-02   720   0.857E-01    0.603E-01
DAV:   4    -0.583674528502E+03    0.41265E-02   -0.16089E-02   760   0.531E-01    0.211E-01
DAV:   5    -0.583675451242E+03   -0.92274E-03   -0.77967E-04   640   0.900E-02    0.401E-02
DAV:   6    -0.583675639822E+03   -0.18858E-03   -0.32241E-05   632   0.225E-02    0.155E-02
DAV:   7    -0.583675634185E+03    0.56362E-05   -0.94116E-06   456   0.136E-02    0.326E-03
DAV:   8    -0.583675635693E+03   -0.15076E-05   -0.22232E-06   368   0.829E-03
   1 F= -.58367564E+03 E0= -.58367564E+03  d E =-.106741E-11
```

```
  FREE ENERGIE OF THE ION-ELECTRON SYSTEM (eV)
  ---------------------------------------------------
  free  energy   TOTEN  =      -583.67563569 eV

  energy  without entropy=     -583.67563569  energy(sigma->0) =     -583.67563569
 POSITION                                       TOTAL-FORCE (eV/Angst)
 -----------------------------------------------------------------------------------
      1.51363     -7.16755     -0.00000         0.015843     -0.592046     -0.005750
      7.49686     -1.18433     -0.00000        -0.003895     -0.005343      0.000963
      1.51363     -1.18433      5.07278        -0.004835     -0.005361     -0.000114
      1.51363     -1.18433     -0.00000        -0.004453     -0.003704     -0.000012
     -1.51363     -4.79890      5.07278         0.003907      0.006420      0.000226
      4.46959      1.18433      5.07278         0.002522      0.007588     -0.000221
      4.46959     -4.79890      5.07278         0.004748      0.004962      0.000290
      4.46959     -4.79890      0.00000         0.006325      0.003970     -0.000292
      4.17594      1.47798      2.53639         0.005224      0.004741     -0.000802
     -1.80729     -4.50524      2.53639         0.003617      0.005173      0.000752
      4.17594     -4.50524     -2.53639         0.004845      0.003699      0.000627
      4.17594     -4.50524      2.53639         0.005907      0.003792     -0.001123
     -1.47798     -1.80729      5.07278        -0.007247      0.006159     -0.000733
      4.50524      4.17594      5.07278        -0.004623      0.005561      0.000666
      4.50524     -1.80729      5.07278        -0.004764      0.003505     -0.000802
      4.50524     -1.80729      0.00000        -0.004071      0.005592      0.000697
      7.16755     -4.46959     -2.53639         0.005068     -0.003846     -0.000554
      7.16755     -4.46959      2.53639         0.004896     -0.003319      0.000493
      7.16755      1.51363      2.53639         0.006448     -0.005636     -0.000933
      1.18433     -4.46959      2.53639         0.007593     -0.002018      0.003533
     -1.18433     -1.51363      7.60918        -0.005350      0.004259     -0.000594
     -1.18433     -1.51363      2.53639        -0.007926      0.004625      0.000737
     -1.18433     -7.49686      2.53639        -0.006272      0.003869     -0.000110
      4.79890     -1.51363      2.53639        -0.005013      0.003514     -0.001347
      1.47798    -10.15916      0.00000         0.002790     -0.003488      0.001209
      7.46121     -4.17594      0.00000         0.003394     -0.005167     -0.000163
      1.47798     -4.17594      5.07278         0.004452     -0.005710      0.000610
      1.47798     -4.17594     -0.00000         0.005066     -0.002556     -0.001107
      1.80729     -7.46121      2.53639        -0.003960     -0.006611      0.001018
      7.79051     -1.47798      2.53639        -0.001209     -0.001991      0.006308
      1.80729     -1.47798      7.60918        -0.005725     -0.004004     -0.000335
      1.80729     -1.47798      2.53639        -0.006057     -0.003831      0.000503
      2.99161      2.99161      3.80459        -0.001267      0.000099     -0.003331
     -2.99161     -2.99161      3.80459        -0.003739      0.006794     -0.001100
      2.99161     -2.99161     -1.26820         0.001938     -0.001296     -0.004976
      2.99161     -2.99161      3.80459        -0.000134     -0.000246     -0.002667
     -0.00000     -0.00000      8.87737        -0.000566      0.000480      0.002999
     -0.00000     -0.00000      3.80459        -0.002840     -0.000158      0.004038
      0.00000     -5.98322      3.80459        -0.000802     -0.001198      0.006527
      5.98322      0.00000      3.80459         0.014780     -0.009236     -0.002019
     -0.00000     -2.99161      6.34098        -0.000750      0.001142     -0.000883
     -0.00000     -2.99161      1.26820        -0.002068      0.004583      0.001486
     -0.00000     -8.97484      1.26820         0.002259     -0.002890     -0.001449
      5.98322     -2.99161      1.26820         0.001321      0.000683      0.000832
      0.00000      0.00000      6.34098        -0.001051      0.001069     -0.004311
      0.00000      0.00000      1.26820         0.000044      0.001108     -0.002669
      0.00000     -5.98322      1.26820         0.023523     -0.006263     -0.021780
      5.98322      0.00000      1.26820         0.001488     -0.000854     -0.002214
     -2.99161     -2.99161      6.34098        -0.000859      0.003203     -0.000862
      2.99161      2.99161      6.34098        -0.000952      0.003942      0.005647
      2.99161     -2.99161      6.34098         0.000387     -0.000579      0.003418
      2.99161     -2.99161      1.26820         0.003487      0.001852      0.004286
      5.98322      2.99161      3.80459        -0.002425      0.001420     -0.002469
      0.00000     -2.99161      3.80459        -0.002242      0.001887      0.001917
      5.98322     -2.99161     -1.26820        -0.000162     -0.002329      0.000875
      5.98322     -2.99161      3.80459         0.003315      0.000760      0.000143
      2.99161     -5.98322      1.26820         0.008943     -0.008780     -0.010257
      8.97484      0.00000      1.26820        -0.000075     -0.002020      0.003355
      2.99161      0.00000      6.34098        -0.002080      0.000601      0.001485
      2.99161      0.00000      1.26820         0.000405      0.001226     -0.000227
      2.99161     -5.98322      3.80459         0.000227     -0.001418      0.001208
      2.99161     -5.98322     -1.26820         0.016638     -0.012604     -0.013417
     -2.99161     -5.98322      3.80459        -0.001094      0.000604      0.000526
      2.99161     -0.00000      3.80459        -0.002365     -0.000785     -0.001734
      1.50344     -6.21067     -0.01028        -0.111115      0.632273      0.062300
      7.47454     -0.21531     -0.00000         0.001303      0.003158     -0.003146
      1.49131     -0.21531      5.07278         0.006268      0.001305      0.000100
      1.49131     -0.21531     -0.00000         0.003289     -0.001530     -0.000190
     -1.49131     -5.76791      5.07278        -0.002223     -0.002224     -0.001085
      4.49191      0.21531      5.07278         0.015920     -0.001838      0.002917
      4.49191     -5.76791      5.07278        -0.002750     -0.001642     -0.001077
      4.49191     -5.76791      0.00000         0.009015      0.005164      0.002870
      3.20692      1.50030      2.53639        -0.000627     -0.004017      0.002083
     -2.77630     -4.48293      2.53639         0.000758     -0.006236     -0.002113
      3.20692     -4.48293     -2.53639        -0.002421      0.002446     -0.001550
      3.20692     -4.48293      2.53639        -0.006220     -0.002095     -0.000799
      2.77630     -7.48352      2.53639        -0.000200      0.005241      0.003764
      8.75953     -1.50030      2.53639         0.009579     -0.005179     -0.019991
      2.77630     -1.50030      7.60918         0.002575      0.002776      0.000414
      2.77630     -1.50030      2.53639         0.001034      0.001908     -0.000306
     -0.21531     -1.49131      7.60918         0.002494     -0.004207      0.001589
     -0.21531     -1.49131      2.53639         0.004294     -0.005528     -0.001609
     -0.21531     -7.47454      2.53639         0.003151      0.001720     -0.004931
      5.76791     -1.49131      2.53639        -0.005011     -0.002557     -0.000828
     -1.50030     -2.77630      5.07278         0.008064     -0.004813      0.000889
      4.48293      3.20692      5.07278         0.006074     -0.004384     -0.000963
      4.48293     -2.77630      5.07278         0.002471      0.000805      0.000928
      4.48293     -2.77630      0.00000         0.001412      0.000312     -0.001011
      1.50030     -9.19015     -0.00000        -0.005364     -0.011492      0.001821
      7.48352     -3.20692     -0.00000        -0.002896      0.000713     -0.001165
      1.50030     -3.20692      5.07278        -0.003015      0.000837     -0.001164
      1.50030     -3.20692     -0.00000        -0.004860     -0.011625      0.001782
      6.19854     -4.49191     -2.53639        -0.001103      0.003941      0.000353
      6.19854     -4.49191      2.53639        -0.002077      0.002169     -0.000310
      6.19854      1.49131      2.53639        -0.001455      0.004472      0.004584
      0.21531     -4.49191      2.53639         0.003109     -0.003470     -0.010178
 -----------------------------------------------------------------------------------
    total drift:                                0.001279      0.000020     -0.001080
```

## Frequencies at the wave vectors that the supercell holds, in THz

(0.500, 0.000, 0.500): 4.18 4.18 4.69 4.69 5.13 5.13 5.70 5.70 6.38 6.38 6.50 6.50 7.18 7.18 8.07 8.07 8.77 8.77 8.94 8.94 9.69 9.69 10.86 10.86 11.40 11.40 12.12 12.12 12.81 12.81 12.92 12.92 13.60 13.60 13.77 13.77 13.89 13.89 14.78 14.78 15.16 15.16 15.25 15.25 15.89 15.89 16.91 16.91 19.83 19.83 20.76 20.76 22.10 22.10 22.21 22.21 24.03 24.03 24.49 24.49 25.61 25.61 26.39 26.39 109.15 109.15 109.36 109.36 109.60 109.60 109.87 109.87

(0.000, 0.500, 0.500): 5.01 5.01 5.04 5.04 5.10 5.10 5.16 5.16 6.83 6.83 7.03 7.03 8.19 8.19 8.24 8.24 8.30 8.30 8.58 8.58 10.02 10.02 10.23 10.23 10.98 10.98 11.83 11.83 12.44 12.44 12.47 12.47 13.28 13.28 13.44 13.44 13.85 13.85 13.97 13.97 15.96 15.96 16.54 16.54 16.97 16.97 17.18 17.18 17.43 17.43 18.01 18.01 24.26 24.26 24.26 24.26 24.31 24.31 24.44 24.44 25.00 25.00 25.02 25.02 109.36 109.36 109.38 109.38 109.62 109.62 109.63 109.63

Further known sources of error: the electrons' incomplete convergence; the PAW files or their frozen cores; the phonons' missing dipole–dipole term.
